# A search for the first reaction for F1-1: AcV9Sn2

Its self-consistent runs, the preliminary ones and those for corrections included. Energies and band edges depend on the cutoff and k-points, and different programs and functionals share no zero
| Program | Functional | Cutoff (eV) | Cell | Å³/atom | k-points | Energy (eV) | Pressure (GPa) | Largest force (eV/Å) |
| --- | --- | --- | --- | --- | --- | --- | --- | --- |
| VASP | r2scan+rvv10 (spin) | 500 | Ac8Sn6 | 37.606 | 3 | −704.51500 |  | 0.1273 |
| VASP | r2scan+rvv10 | 600 | Ac8Sn6 | 37.617 | 4 | −704.68203 | 0.070 | 0.0132 |
| VASP | r2scan+rvv10 (spin) | 500 | Ac8Sn6 | 37.617 | 8 | −704.67000 |  | 0.0037 |
| VASP | r2scan+rvv10 | 500 | Ac8Sn6 | 37.617 | 8 | −704.67000 |  | 0.0048 |
| VASP | r2scan+rvv10 | 600 | Ac8Sn6 | 37.617 | 10 | −704.69534 | 0.110 | 0.0041 |
| VASP | r2scan+rvv10 (spin) | 500 | V6Sn2 | 15.079 | 8 | −144.33254 |  | 0.0000 |
| VASP | r2scan+rvv10 (spin) | 600 | V6Sn2 | 14.899 | 8 | −144.42422 | 0.236 | 0.0000 |
| VASP | r2scan+rvv10 | 500 | V6Sn2 | 14.899 | 19 | −144.35977 |  | 0.0000 |
| VASP | r2scan+rvv10 (spin) | 500 | V6Sn2 | 14.899 | 19 | −144.36343 |  | 0.0000 |
| VASP | r2scan+rvv10 (spin) | 500 | V6Sn2 | 14.899 | 35 | −144.37693 |  | 0.2932 |
| VASP | r2scan+rvv10 (spin) | 500 | V6Sn2 | 14.899 | 39 | −144.36349 |  | 0.0001 |
| VASP | r2scan+rvv10 (spin) | 500 | V12Sn4 | 14.899 | 24 | −288.70995 |  | 0.0297 |
| VASP | r2scan+rvv10 (spin) | 600 | V6Sn2 | 14.899 | 58 | −144.45953 | 0.385 | 0.0706 |
| VASP | r2scan+rvv10 (spin) | 600 | V6Sn2 | 14.899 | 58 | −144.46414 | 1.761 | 0.1404 |
| VASP | r2scan+rvv10 (spin) | 500 | Ac6Sn10 | 32.275 | 7 | −665.34091 |  | 0.1778 |
| VASP | r2scan+rvv10 | 600 | Ac6Sn10 | 31.615 | 8 | −665.42763 | 0.001 | 0.0221 |
| VASP | r2scan+rvv10 (spin) | 500 | Ac6Sn10 | 31.615 | 15 | −665.32729 |  | 0.0685 |
| VASP | r2scan+rvv10 | 500 | Ac6Sn10 | 31.615 | 15 | −665.32730 |  | 0.0717 |
| VASP | r2scan+rvv10 | 600 | Ac6Sn10 | 31.615 | 24 | −665.37135 | 0.133 | 0.0768 |
| VASP | r2scan+rvv10 (spin) | 500 | Mg4O8 | 9.434 | 8 | −85.56784 |  | 0.1088 |
| VASP | r2scan+rvv10 | 600 | Mg4O8 | 9.289 | 6 | −85.58660 | 0.085 | 0.0065 |
| VASP | r2scan+rvv10 | 600 | Mg4O8 | 9.289 | 22 | −85.58614 | 0.089 | 0.0067 |
| VASP | r2scan+rvv10 (spin) | 500 | Mg1O1 | 9.263 | 16 | −15.89598 |  | 0.0000 |
| VASP | r2scan+rvv10 | 600 | Mg1O1 | 9.173 | 16 | −15.89379 | 0.041 | 0.0000 |
| VASP | r2scan+rvv10 | 600 | Mg1O1 | 9.173 | 47 | −15.89402 | 0.042 | 0.0000 |
| VASP | r2scan+rvv10 (spin) | 500 | Mg12O12 | 9.341 | 7 | −189.66485 |  | 0.0317 |
| VASP | r2scan+rvv10 | 600 | Mg12O12 | 9.227 | 6 | −189.64492 | 0.024 | 0.0032 |
| VASP | r2scan+rvv10 | 600 | Mg12O12 | 9.227 | 14 | −189.64770 | 0.016 | 0.0028 |
| VASP | r2scan+rvv10 (spin) | 500 | Mg8O8 | 9.372 | 8 | −126.07959 |  | 0.0653 |
| VASP | r2scan+rvv10 | 600 | Mg8O8 | 9.251 | 8 | −126.07333 | 0.035 | 0.0068 |
| VASP | r2scan+rvv10 | 600 | Mg8O8 | 9.251 | 21 | −126.07379 | 0.041 | 0.0067 |
| VASP | r2scan+rvv10 (spin) | 500 | Ac8Mg10Sn12 | 31.107 | 6 | −898.60775 |  | 0.2114 |
| VASP | r2scan+rvv10 | 600 | Ac8Mg10Sn12 | 30.475 | 6 | −898.87411 | −0.006 | 0.0099 |
| VASP | r2scan+rvv10 | 600 | Ac8Mg10Sn12 | 30.475 | 17 | −898.86200 | 0.030 | 0.0387 |
| VASP | r2scan+rvv10 | 600 | Ac8Mg10Sn12 | 30.475 | 20 | −898.86126 | 0.036 | 0.0599 |
| VASP | r2scan+rvv10 (spin) | 500 | Mg31V1O32 | 9.317 | 4 | −518.58191 |  | 0.2585 |
| VASP | r2scan+rvv10 (spin) | 600 | Mg31V1O32 | 9.198 | 4 | −518.66174 | 0.140 | 0.0125 |
| VASP | r2scan+rvv10 | 500 | Mg31V1O32 | 9.198 | 4 | −515.87261 |  | 0.0968 |
| VASP | r2scan+rvv10 (spin) | 500 | Mg31V1O32 | 9.198 | 4 | −518.65045 |  | 0.0073 |
| VASP | r2scan+rvv10 (spin) | 600 | Mg31V1O32 | 9.198 | 6 | −518.66402 | 0.135 | 0.0124 |
| VASP | r2scan+rvv10 (spin) | 500 | Ac6Sn8 | 34.195 | 6 | −616.00791 |  | 0.2539 |
| VASP | r2scan+rvv10 | 600 | Ac6Sn8 | 33.787 | 9 | −616.14610 | −0.002 | 0.0021 |
| VASP | r2scan+rvv10 (spin) | 500 | Ac6Sn8 | 33.787 | 20 | −616.04106 |  | 0.0529 |
| VASP | r2scan+rvv10 | 500 | Ac6Sn8 | 33.787 | 20 | −616.04106 |  | 0.0527 |
| VASP | r2scan+rvv10 | 600 | Ac6Sn8 | 33.787 | 32 | −616.06499 | 0.038 | 0.0425 |
